# Excerpts of the magnetic runs: CoSn4S2N2O12 (part 2 of 4)

These runs are our DFT code's, and start from VASP's structure. Unless another functional is named they are based on r²SCAN, with a Hubbard U where the polymorph has one.

The nominal charges in CoSn4S2N2O12 are Co +2, Sn +4, S +6, N -3 and O -2.

Peaks in that Monte Carlo, polymorph S40
spins  peak of m's variance (K)  maximum of smoothed C (K)  its height (k_B a spin)
320    10.51                     11.3                       1.44
1536   11.34                     10.6                       1.57
4224   8.57                      11.3                       1.57
peak of m's variance for 8 sets of couplings drawn from the fit's errors, each cooled through half as many temperatures, 320 spins (K): 9.82, 12.17, 8.25, 11.61, 8.35, 11.84, 11.44, 10.35
their standard deviation (K): 1.55
m at the lowest temperature (0.922 K), from the smallest cell to the largest: 0.981, 0.694, 0.634
the largest cell's strongest wavevector at the 34 temperatures below the peak: 0.5 0 0.333 at 34
its highest m there: 0.634, too low to establish an order with one wavevector

Our DFT code, high-frequency dielectric tensor by linear response in HSE06, polymorph S40, and the hybrid's share of exact exchange
  3.212   -0.001   -0.004
 -0.001    3.481    0.044
 -0.004    0.044    2.788
3 / trace = 3 / 9.480 = 0.316
Our DFT code warned that the k-mesh looks too coarse for this response.

On the structure relaxed in r2SCAN+EpsX+D4, polymorph S40 (84 atoms, Pm, 13.882 Å³ an atom). The gaps are between the points of a coarse k-mesh, and so are upper limits
method and order                E (eV)         gap (eV)  net moment (μB)  moments (μB)
r2SCAN+EpsX+D4, lowest order    -154718.84256  3.861     0.0              Co +2.52,-2.52,-2.52,+2.52
r2SCAN+EpsX+D4, parallel spins  -154718.79365  3.858     12.0             Co +2.53,+2.53,+2.53,+2.53
HSE06+D4, lowest order          -154469.47415  2.185     0.0              Co +2.45,-2.45,-2.45,+2.45

The lowest order's own cell after that relaxation, and its moments over 0.3 μB, polymorph S40
a =  -0.0100   6.3340   0.4205  (Å; length 6.348)
b =  -9.2546   0.0051  -0.2937  (Å; length 9.259)
c =  -4.6129  -1.3315  19.6572  (Å; length 20.235)
element  fractional position   moment (μB)
Co       0.6860 0.9972 0.3791  +2.52
Co       0.2190 0.9972 0.3791  -2.52
Co       0.6860 0.4972 0.3791  -2.52
Co       0.2190 0.4972 0.3791  +2.52

Starting structure, polymorph S10, as r²SCAN+rVV10 relaxed it
atoms  volume (Å³ an atom)
42     14.179

Our DFT code, linear response in r²SCAN+U, polymorph S10, in a first state, with U in = Co 4.0 eV, cell repeated 2×1×1
Crystal: 84 atoms, lattice volume = 1191.009 Å³
Co (atom 32 and its equivalents): n₀ = 7.2476, χ₀ = -0.0817 eV⁻¹, χ = -0.0596 eV⁻¹, U = 4.532 eV
Co (atom 33 and its equivalents): n₀ = 7.2472, χ₀ = -0.0815 eV⁻¹, χ = -0.0595 eV⁻¹, U = 4.531 eV

Our DFT code, linear response in r²SCAN+U, polymorph S10, in the lowest state of the search below, with U in = Co 4.53 eV, cell repeated 2×1×1
Crystal: 84 atoms, lattice volume = 1191.009 Å³
Co (atom 32 and its equivalents): n₀ = 7.2355, χ₀ = -0.0756 eV⁻¹, χ = -0.0564 eV⁻¹, U = 4.484 eV
Co (atom 33 and its equivalents): n₀ = 7.2352, χ₀ = -0.0754 eV⁻¹, χ = -0.0564 eV⁻¹, U = 4.483 eV

U by element, polymorph S10. The U used comes from the state before the last search, as the mean over that element's sites, and the last column is how far it moves when recalculated in that search's lowest state
element  U used (eV)  from             change (eV)
Co       4.53         linear response  -0.05

Occupation-matrix control in r²SCAN+U, polymorph S10, Co with 7 electrons: 12 of 12 starts converged (the shell has 10 high-spin fillings), and the lowest 10 are listed
start                            above lowest (eV an ion)  gap (eV)  moments (μB)
↑ z2 xz yz x2-y2 xy, ↓ xz xy     0.0000                    1.45      Co +2.49,+2.49
↑ z2 xz yz x2-y2 xy, ↓ z2 xz     0.0000                    1.45      Co +2.49,+2.49
↑ z2 xz yz x2-y2 xy, ↓ z2 xy     0.0000                    1.45      Co +2.49,+2.49
↑ z2 xz yz x2-y2 xy, ↓ x2-y2 xy  0.0000                    1.45      Co +2.49,+2.49
↑ z2 xz yz x2-y2 xy, ↓ z2 x2-y2  0.0000                    1.45      Co +2.49,+2.49
↑ z2 xz yz x2-y2 xy, ↓ xz yz     0.0001                    1.45      Co +2.49,+2.49
↑ z2 xz yz x2-y2 xy, ↓ yz xy     0.0001                    1.45      Co +2.49,+2.49
↑ z2 xz yz x2-y2 xy, ↓ yz x2-y2  0.0003                    1.45      Co +2.49,+2.49
↑ z2 xz yz x2-y2 xy, ↓ z2 yz     0.6893                    1.43      Co +2.51,+2.51
↑ xz yz x2-y2 xy, ↓ xz yz xy     0.7889                    1.56      Co +0.94,+0.94

Our DFT code, U-ramping in r²SCAN+U, polymorph S10 (some columns)
ramp step   1: up U = 0.0000 eV  F+E_penalty+E_count = -77374.89736084 eV  (n_scf = 49, accepted)
ramp step   2: up U = 0.2500 eV  F+E_penalty+E_count = -77374.78983162 eV  (n_scf = 17, accepted)
ramp step   3: up U = 0.5000 eV  F+E_penalty+E_count = -77374.68521400 eV  (n_scf = 18, accepted)
ramp step   4: up U = 1.0000 eV  F+E_penalty+E_count = -77374.48400054 eV  (n_scf = 21, accepted)
ramp step   5: up U = 1.5000 eV  F+E_penalty+E_count = -77374.29257983 eV  (n_scf = 23, accepted)
ramp step   6: up U = 2.2500 eV  F+E_penalty+E_count = -77374.02205898 eV  (n_scf = 28, accepted)
ramp step   7: up U = 3.0000 eV  F+E_penalty+E_count = -77373.76970513 eV  (n_scf = 31, accepted)
ramp step   8: up U = 3.7500 eV  F+E_penalty+E_count = -77373.53398993 eV  (n_scf = 32, accepted)
ramp step   9: up U = 4.5000 eV  F+E_penalty+E_count = -77373.31367764 eV  (n_scf = 34, accepted)
ramp step  10: up U = 4.5300 eV  F+E_penalty+E_count = -77373.30517002 eV  (n_scf = 16, accepted)

The routes to the ground state at that U, polymorph S10. Each is named for its start, which the run is free to leave. The fillings tried have the nominal charge's count of electrons, or one within an electron of it. Where none of them beat the state that the search began with, an element's lowest filling is that state's
route                          E (eV)        gap (eV)  moments (μB)
lowest of all                  -77373.31466  1.464     Co +2.48,-2.49
each element's lowest filling  -77373.30504  1.448     Co +2.49,+2.49
Our code's search              -77373.31466  1.464     Co +2.48,-2.49
U-ramping                      -77373.30517  1.447     Co +2.49,+2.49

Unlike fillings after relaxation of the cell and atoms in r²SCAN+U+D4, polymorph S10. The spin orders are calculated on filling 1
state      atoms  volume (Å³ an atom)  space group  E (eV)        gap (eV)  moments (μB)
filling 1  42     14.293               P1           -77376.93526  1.451     Co +2.51,+2.55
filling 2  42     13.788               P1           -77375.47967  1.358     Co +0.94,+0.96

The same in HSE06+D4, polymorph S10
state      E (eV)        gap (eV)  moments (μB)
filling 1  -77234.66698  2.024     Co +2.49,+2.52
filling 2  -77233.39751  2.014     Co +0.90,+0.94

The primitive cell to which the supercells and wavevectors below refer, and its spins, polymorph S10
a =   4.6923   0.0053  -0.0018  (Å; length 4.692)
b =   0.0073   6.4393  -0.0100  (Å; length 6.439)
c =   1.4224   3.1432  19.8630  (Å; length 20.160)
element  fractional position   moment (μB)
Co       0.9007 0.5843 0.6125  +2.51
Co       0.8930 0.0631 0.6072  +2.55

Collinear spin orders in r²SCAN+U, polymorph S10: the lowest 11 of 11, each against parallel spins in its own supercell (rows of the matrix on the primitive cell)
supercell    spins  above parallel (meV a primitive cell)  gap (eV)
101/011/002  uddu   -8.638                                 1.49
100/011/002  uddu   -7.527                                 1.47
100/010/001  ud     -6.982                                 1.56
101/010/002  uddu   -5.605                                 1.53
101/010/002  uudd   -4.997                                 1.48
101/011/002  uuud   -4.237                                 1.50
101/010/002  uuud   -4.101                                 1.46
100/011/002  uuud   -3.603                                 1.50
100/010/002  uuud   -3.490                                 1.42
101/011/002  uudd   -2.471                                 1.63
100/011/002  uudd   0.118                                  1.58

The order that is called the lowest from here on, polymorph S10
uddu in 101/011/002

Heisenberg fit, E = −Σ J s·s′ over pairs of unit spins within 13.5 Å, polymorph S10: 11 orders, rms energy 5.244 meV, rms miss of an order that is left out 0.439 meV
pair   distance (Å)  pairs a cell  J (meV)         error (meV)
Co–Co  3.07–3.07     1             0.782           0.076
Co–Co  3.37–3.37     1             -2.666          0.076
Co–Co  4.69–4.69     2             -0.449          0.034
Co–Co  5.58–5.64     2             -0.299          0.036
Co–Co  5.74–5.82     2             -0.478          0.036
Co–Co  6.44–6.44     2             -0.062          0.037
Co–Co  7.96–7.98     4             -0.001          0.015
Co–Co  9.38–9.38     2             not determined
Co–Co  9.51–9.51     1             not determined
Co–Co  9.81–9.91     3             not determined
Co–Co  9.92–10.02    2             not determined
Co–Co  10.59–10.61   2             not determined
Co–Co  10.85–10.90   2             not determined
Co–Co  11.37–11.39   4             not determined
Co–Co  12.88–12.88   2             not determined
Co–Co  13.34–13.37   2             not determined

Our DFT code, HSE06, polymorph S10, the lowest order, run in supercell 101/011/002
Crystal: 84 atoms, lattice volume = 1200.651 Å³
Magnetization: 0.0000 μB (334.0000 up, 334.0000 down)
Absolute magnetization: 11.8945 μB (∫|ρ↑−ρ↓|, with the PAW one-centre terms)
E sigma→0 (E₀):  -154453.402904 eV

Our DFT code, HSE06, polymorph S10, a rival (ud in 100/010/001), run in supercell 101/011/002
Crystal: 84 atoms, lattice volume = 1200.651 Å³
Magnetization: 0.0000 μB (334.0000 up, 334.0000 down)
Absolute magnetization: 11.7550 μB (∫|ρ↑−ρ↓|, with the PAW one-centre terms)
E sigma→0 (E₀):  -154453.397004 eV

That rival above the lowest order, polymorph S10. It is the closest among the orders that fit one supercell with the lowest, kept their moments before the hybrid and differ from it in the fitted pairs' alignments. The hybrid's difference is rounded to a hundredth of a meV
functional  meV a primitive cell
r²SCAN+U    1.656
HSE06       2.950
other orders that lie below that rival in r²SCAN+U and weren't run in HSE06: 1, the nearest within 1.111 meV of the lowest

Classical Monte Carlo on the fitted couplings, without anisotropy, polymorph S10. Those that aren't determined keep the damped fit's own values. The order parameter m is the root of the spins' share in their strongest wavevector, and the other columns are the largest cell's. χ is from the net moment's mean square with nothing subtracted, so in a cell with a net moment it grows with the cell
T (K)  m, 320 spins  m, 1536 spins  m, 4224 spins  C (k_B a spin)  χ (μB/T a spin)  net moment / saturation  wavevector
0.501  0.741         0.716          0.613          1.09            0.031            0.001                    0.5 0.5 0.5
0.665  0.811         0.654          0.719          1.01            0.0285           0.002                    0.5 0.5 0.167
0.882  0.823         0.796          0.629          1.00            0.0273           0.002                    0.5 0.5 0.333
1.17   0.743         0.652          0.679          1.03            0.0289           0.002                    0.5 0.5 0.167
1.55   0.819         0.731          0.549          1.01            0.0322           0.003                    0.5 0.5 0.167
2      0.796         0.682          0.637          1.00            0.0329           0.003                    0.5 0.5 0.167
2.55   0.698         0.647          0.634          1.04            0.0306           0.003                    0.5 0.5 0.167
3.38   0.655         0.593          0.478          1.00            0.0337           0.004                    0.5 0.5 0.167
4.49   0.566         0.431          0.409          1.41            0.0339           0.005                    0.5 0.5 0.333
5.55   0.457         0.335          0.231          1.25            0.0342           0.005                    0.5 0.5 0
7.37   0.289         0.168          0.112          1.20            0.0322           0.006                    0.5 0.5 0.167
9.78   0.225         0.123          0.081          0.74            0.0401           0.007                    0.5 0.5 0.333
12.1   0.205         0.109          0.070          0.49            0.036            0.008                    0.409 0.5 0.167

Peaks in that Monte Carlo, polymorph S10
spins  peak of m's variance (K)  maximum of smoothed C (K)  its height (k_B a spin)
320    2.33                      5.55                       1.61
1536   3.34                      5.55                       1.56
4224   1.64                      5.17                       1.46
peak of m's variance for 8 sets of couplings drawn from the fit's errors, each cooled through half as many temperatures, 320 spins (K): 1.16, 0.85, 1.13, 0.87, 2.35, 0.84, 1.19, 1.13
their standard deviation (K): 0.49
m at the lowest temperature (0.467 K), from the smallest cell to the largest: 0.853, 0.657, 0.777
the largest cell's strongest wavevector at the 18 temperatures below the peak: 0.5 0.5 0.167 at 12; 0.5 0.5 0.5 at 3; 0.5 0.5 0.333 at 3
its highest m there: 0.777
m stays large well above the peak of its variance, so that peak may lie below the temperature at which the order is lost

The lowest order after its own relaxation in r²SCAN+U+D4, polymorph S10. A supercell has its own k-mesh, so this energy doesn't compare with the primitive cell's
state         atoms  volume (Å³ an atom)  space group  E (eV)         gap (eV)  moments (μB)
lowest order  84     13.948               P1           -154753.96273  1.412     Co +2.51,-2.55,-2.51,+2.55



Our DFT code, the lowest of the runs with spin–orbit coupling, polymorph S10. Fully relativistic potentials give this energy a zero of its own.
  R²SCAN+U gives a shell that isn't half full too little orbital moment, in an f shell by several times, so its orbital and total
  moments here are unreliable
Magnetization: |M| = 0.0000 μB,  M = (+0.0000, +0.0000, -0.0000) μB
E sigma→0 (E₀):  -154573.755161 eV
--- Hubbard shell moments (per corrected site; Tr N in electrons; μ in μ_B) ---
  shell 0 (Co): Tr N=7.2250  μ_S=(-0.0002, -0.0002, +2.7259)  μ_L=(-0.0083, -0.0084, +0.0962)  μ=(-0.0085, -0.0085, +2.8220)
  shell 1 (Co): Tr N=7.2130  μ_S=(+0.0001, +0.0000, -2.7448)  μ_L=(+0.0064, -0.0020, -0.0978)  μ=(+0.0065, -0.0020, -2.8426)
  shell 2 (Co): Tr N=7.2250  μ_S=(+0.0002, +0.0002, -2.7258)  μ_L=(+0.0083, +0.0084, -0.0962)  μ=(+0.0085, +0.0085, -2.8220)
  shell 3 (Co): Tr N=7.2130  μ_S=(-0.0001, -0.0000, +2.7447)  μ_L=(-0.0064, +0.0020, +0.0978)  μ=(-0.0065, +0.0020, +2.8425)

Our DFT code, high-frequency dielectric tensor by linear response in HSE06, polymorph S10, and the hybrid's share of exact exchange
  3.211    0.001    0.016
  0.001    3.441   -0.020
  0.016   -0.020    2.768
3 / trace = 3 / 9.419 = 0.319
Our DFT code warned that the k-mesh looks too coarse for this response.

On the structure relaxed in r2SCAN+EpsX+D4, polymorph S10 (84 atoms, P1, 13.561 Å³ an atom). The gaps are between the points of a coarse k-mesh, and so are upper limits
method and order                E (eV)         gap (eV)  net moment (μB)  moments (μB)
r2SCAN+EpsX+D4, lowest order    -154718.6262   3.819     0.0              Co +2.54,-2.57,-2.54,+2.57
r2SCAN+EpsX+D4, parallel spins  -154718.61663  3.868     12.0             Co +2.54,+2.58,+2.54,+2.58
HSE06+D4, lowest order          -154469.3879   2.141     0.0              Co +2.47,-2.50,-2.47,+2.50

The lowest order's own cell after that relaxation, and its moments over 0.3 μB, polymorph S10
a =  -4.6341   6.3665   0.1702  (Å; length 7.876)
b =  -4.6472  -6.3757   0.1182  (Å; length 7.891)
c =   0.7995  -3.1509  19.2267  (Å; length 19.500)
element  fractional position   moment (μB)
Co       0.6920 0.4889 0.6057  +2.54
Co       0.4340 0.7560 0.6001  -2.57
Co       0.1920 0.9889 0.6057  -2.54
Co       0.9341 0.2560 0.6001  +2.57

Starting structure, polymorph S11, as r²SCAN+rVV10 relaxed it
atoms  volume (Å³ an atom)
42     14.003

Our DFT code, linear response in r²SCAN+U, polymorph S11, in a first state, with U in = Co 4.0 eV, cell repeated 2×1×1
Crystal: 84 atoms, lattice volume = 1176.214 Å³
Co (atom 32 and its equivalents): n₀ = 7.2380, χ₀ = -0.0845 eV⁻¹, χ = -0.0609 eV⁻¹, U = 4.581 eV
Co (atom 33 and its equivalents): n₀ = 7.2380, χ₀ = -0.0844 eV⁻¹, χ = -0.0609 eV⁻¹, U = 4.579 eV

Our DFT code, linear response in r²SCAN+U, polymorph S11, in the lowest state of the search below, with U in = Co 4.58 eV, cell repeated 2×1×1
Crystal: 84 atoms, lattice volume = 1176.214 Å³
Co (atom 32 and its equivalents): n₀ = 7.2248, χ₀ = -0.0770 eV⁻¹, χ = -0.0570 eV⁻¹, U = 4.548 eV
Co (atom 33 and its equivalents): n₀ = 7.2247, χ₀ = -0.0770 eV⁻¹, χ = -0.0570 eV⁻¹, U = 4.547 eV

U by element, polymorph S11. The U used comes from the state before the last search, as the mean over that element's sites, and the last column is how far it moves when recalculated in that search's lowest state
element  U used (eV)  from             change (eV)
Co       4.58         linear response  -0.03

Occupation-matrix control in r²SCAN+U, polymorph S11, Co with 7 electrons: 12 of 12 starts converged (the shell has 10 high-spin fillings), and the lowest 10 are listed
start                            above lowest (eV an ion)  gap (eV)  moments (μB)
↑ z2 xz yz x2-y2 xy, ↓ yz xy     0.0000                    1.45      Co +2.47,+2.47
↑ z2 xz yz x2-y2 xy, ↓ xz xy     0.0000                    1.45      Co +2.47,+2.47
↑ z2 xz yz x2-y2 xy, ↓ xz yz     0.0000                    1.45      Co +2.47,+2.47
↑ z2 xz x2-y2 xy, ↓ z2 x2-y2 xy  0.0000                    1.45      Co +2.47,+2.47
↑ z2 xz yz x2-y2 xy, ↓ z2 x2-y2  0.0001                    1.45      Co +2.47,+2.47
↑ z2 xz yz x2-y2 xy, ↓ x2-y2 xy  0.0001                    1.45      Co +2.47,+2.47
↑ z2 yz x2-y2 xy, ↓ z2 x2-y2 xy  0.0003                    1.45      Co +2.47,+2.47
↑ z2 xz yz x2-y2 xy, ↓ z2 xy     0.3112                    1.46      Co +2.48,+2.48
↑ z2 xz yz x2-y2 xy, ↓ z2 yz     0.4034                    1.49      Co +2.48,+2.48
↑ z2 xz yz x2-y2 xy, ↓ yz x2-y2  0.4035                    1.49      Co +2.48,+2.48

Our DFT code, U-ramping in r²SCAN+U, polymorph S11 (some columns)
ramp step   1: up U = 0.0000 eV  F+E_penalty+E_count = -77374.97734014 eV  (n_scf = 46, accepted)
ramp step   2: up U = 0.2500 eV  F+E_penalty+E_count = -77374.86079109 eV  (n_scf = 16, accepted)
ramp step   3: up U = 0.5000 eV  F+E_penalty+E_count = -77374.74787196 eV  (n_scf = 16, accepted)
ramp step   4: up U = 1.0000 eV  F+E_penalty+E_count = -77374.53190660 eV  (n_scf = 20, accepted)
ramp step   5: up U = 1.5000 eV  F+E_penalty+E_count = -77374.32780097 eV  (n_scf = 20, accepted)
ramp step   6: up U = 2.2500 eV  F+E_penalty+E_count = -77374.04135326 eV  (n_scf = 22, accepted)
ramp step   7: up U = 3.0000 eV  F+E_penalty+E_count = -77373.77604262 eV  (n_scf = 22, accepted)
ramp step   8: up U = 3.7500 eV  F+E_penalty+E_count = -77373.52972384 eV  (n_scf = 23, accepted)
ramp step   9: up U = 4.5000 eV  F+E_penalty+E_count = -77373.30068890 eV  (n_scf = 24, accepted)
ramp step  10: up U = 4.5800 eV  F+E_penalty+E_count = -77373.27721680 eV  (n_scf = 16, accepted)

The routes to the ground state at that U, polymorph S11. Each is named for its start, which the run is free to leave. The fillings tried have the nominal charge's count of electrons, or one within an electron of it. Where none of them beat the state that the search began with, an element's lowest filling is that state's
route                          E (eV)        gap (eV)  moments (μB)
lowest of all                  -77373.30865  1.573     Co +2.46,-2.46
each element's lowest filling  -77373.2772   1.449     Co +2.47,+2.47
Our code's search              -77373.30865  1.573     Co +2.46,-2.46
U-ramping                      -77373.27722  1.451     Co +2.47,+2.47

The state that goes on, after relaxation of the cell and atoms in r²SCAN+U+D4, polymorph S11
state      atoms  volume (Å³ an atom)  space group  E (eV)        gap (eV)  moments (μB)
filling 1  42     14.209               Cm           -77376.92027  1.567     Co +2.50,+2.50

The primitive cell to which the supercells and wavevectors below refer, and its spins, polymorph S11
a =   4.6943   0.0002  -0.0212  (Å; length 4.694)
b =  -0.0004   6.4231  -0.0003  (Å; length 6.423)
c =  -0.6889  -3.1940  19.7952  (Å; length 20.063)
element  fractional position   moment (μB)
Co       0.1623 0.4020 0.6183  +2.50
Co       0.1623 0.9355 0.6183  +2.50

Collinear spin orders in r²SCAN+U, polymorph S11: the lowest 11 of 11, each against parallel spins in its own supercell (rows of the matrix on the primitive cell)
supercell    spins  above parallel (meV a primitive cell)  gap (eV)
101/010/002  uddu   -23.384                                1.65
100/010/001  ud     -22.593                                1.61
101/011/002  uudd   -15.678                                1.59
100/011/002  uudd   -14.981                                1.60
101/011/002  uuud   -11.714                                1.50
101/010/002  uuud   -11.695                                1.57
100/011/002  uuud   -11.332                                1.49
100/010/002  uuud   -11.300                                1.54
101/011/002  uddu   -8.669                                 1.51
100/011/002  uddu   -7.846                                 1.50
101/010/002  uudd   -0.858                                 1.60

The order that is called the lowest from here on, polymorph S11
uddu in 101/010/002

Heisenberg fit, E = −Σ J s·s′ over pairs of unit spins within 13.5 Å, polymorph S11: 11 orders, rms energy 14.126 meV, rms miss of an order that is left out 0.055 meV
pair   distance (Å)  pairs a cell  J (meV)         error (meV)
Co–Co  3.00–3.00     1             -7.405          0.051
Co–Co  3.43–3.43     1             -3.870          0.051
Co–Co  4.69–4.69     2             -0.198          0.004
Co–Co  5.57–5.57     2             -0.012          0.017
Co–Co  5.81–5.81     2             0.004           0.017
Co–Co  6.42–6.42     2             -0.020          0.034
Co–Co  7.96–7.96     4             -0.004          0.002
Co–Co  9.39–9.39     2             not determined
Co–Co  9.42–9.42     1             not determined
Co–Co  9.85–9.86     3             not determined
Co–Co  9.99–9.99     2             not determined
Co–Co  10.52–10.52   2             not determined
Co–Co  10.91–10.91   2             not determined
Co–Co  11.38–11.38   4             not determined
Co–Co  12.85–12.85   2             not determined
Co–Co  13.30–13.30   2             not determined

Our DFT code, HSE06, polymorph S11, the lowest order, run in supercell 101/010/002
Crystal: 84 atoms, lattice volume = 1193.529 Å³
Magnetization: 0.0000 μB (334.0000 up, 334.0000 down)
Absolute magnetization: 11.7384 μB (∫|ρ↑−ρ↓|, with the PAW one-centre terms)
E sigma→0 (E₀):  -154453.480632 eV

Our DFT code, HSE06, polymorph S11, a rival (ud in 100/010/001), run in supercell 101/010/002
Crystal: 84 atoms, lattice volume = 1193.529 Å³
Magnetization: 0.0000 μB (334.0000 up, 334.0000 down)
Absolute magnetization: 11.6669 μB (∫|ρ↑−ρ↓|, with the PAW one-centre terms)
E sigma→0 (E₀):  -154453.477750 eV

That rival above the lowest order, polymorph S11. It is the closest among the orders that fit one supercell with the lowest, kept their moments before the hybrid and differ from it in the fitted pairs' alignments. The hybrid's difference is rounded to a hundredth of a meV
functional  meV a primitive cell
r²SCAN+U    0.791
HSE06       1.440

Classical Monte Carlo on the fitted couplings, without anisotropy, polymorph S11. Those that aren't determined keep the damped fit's own values. The order parameter m is the root of the spins' share in their strongest wavevector, and the other columns are the largest cell's. χ is from the net moment's mean square with nothing subtracted, so in a cell with a net moment it grows with the cell
T (K)  m, 320 spins  m, 1536 spins  m, 4224 spins  C (k_B a spin)  χ (μB/T a spin)  net moment / saturation  wavevector
0.91   0.770         0.850          0.589          0.92            0.0104           0.001                    0.5 0 0.167
1.21   0.844         0.652          0.622          1.01            0.00983          0.001                    0.5 0 0.167
1.6    0.832         0.640          0.619          0.94            0.0112           0.002                    0.5 0 0.167
2      0.861         0.769          0.649          0.90            0.0116           0.002                    0.5 0 0.167
2.63   0.707         0.650          0.575          1.04            0.0111           0.002                    0.5 0 0.167
3.49   0.689         0.610          0.555          1.03            0.00949          0.002                    0.5 0 0.167
4.63   0.665         0.523          0.468          1.01            0.0103           0.003                    0.5 0 0.333
5.73   0.634         0.518          0.421          1.03            0.0106           0.003                    0.5 0 0.5
7.6    0.596         0.453          0.308          1.04            0.0103           0.003                    0.5 0 0.167
10     0.437         0.311          0.222          1.29            0.0119           0.004                    0.5 0 0.333
12.5   0.381         0.221          0.150          1.17            0.011            0.004                    0.455 0 0
16.6   0.293         0.160          0.105          1.00            0.0122           0.005                    0.455 0 0.833

Peaks in that Monte Carlo, polymorph S11
spins  peak of m's variance (K)  maximum of smoothed C (K)  its height (k_B a spin)
320    4.36                      12.5                       1.22
1536   7.58                      8.16                       1.27
4224   2.64                      8.16                       1.27
peak of m's variance for 8 sets of couplings drawn from the fit's errors, each cooled through half as many temperatures, 320 spins (K): 10.74, 5.07, 2.18, 6.77, 3.91, 7.36, 10.52, 5.21
their standard deviation (K): 3.02
m at the lowest temperature (0.91 K), from the smallest cell to the largest: 0.770, 0.850, 0.589
the largest cell's strongest wavevector at the 17 temperatures below the peak: 0.5 0 0.167 at 12; 0.5 0 0.333 at 4; 0.5 0 0.5 at 1
its highest m there: 0.688, too low to establish an order with one wavevector
m stays large well above the peak of its variance, so that peak may lie below the temperature at which the order is lost

The lowest order after its own relaxation in r²SCAN+U+D4, polymorph S11. A supercell has its own k-mesh, so this energy doesn't compare with the primitive cell's
state         atoms  volume (Å³ an atom)  space group  E (eV)         gap (eV)  moments (μB)
lowest order  84     14.207               Cm           -154753.89463  1.637     Co +2.50,-2.50,-2.50,+2.50


Our DFT code, the lowest of the runs with spin–orbit coupling, polymorph S11. Fully relativistic potentials give this energy a zero of its own.
  R²SCAN+U gives a shell that isn't half full too little orbital moment, in an f shell by several times, so its orbital and total
  moments here are unreliable
Magnetization: |M| = 0.0000 μB,  M = (+0.0000, +0.0000, +0.0000) μB
E sigma→0 (E₀):  -154573.713878 eV
--- Hubbard shell moments (per corrected site; Tr N in electrons; μ in μ_B) ---
  shell 0 (Co): Tr N=7.2158  μ_S=(+0.4896, -0.0017, -2.6848)  μ_L=(+0.0161, -0.0044, -0.0954)  μ=(+0.5057, -0.0060, -2.7802)
  shell 1 (Co): Tr N=7.2158  μ_S=(-0.4896, +0.0016, +2.6848)  μ_L=(-0.0161, -0.0043, +0.0954)  μ=(-0.5057, -0.0026, +2.7801)
  shell 2 (Co): Tr N=7.2158  μ_S=(-0.4896, +0.0017, +2.6848)  μ_L=(-0.0161, +0.0044, +0.0954)  μ=(-0.5057, +0.0060, +2.7802)
  shell 3 (Co): Tr N=7.2158  μ_S=(+0.4896, -0.0016, -2.6848)  μ_L=(+0.0161, +0.0043, -0.0954)  μ=(+0.5057, +0.0026, -2.7801)



Our DFT code, high-frequency dielectric tensor by linear response in HSE06, polymorph S11, and the hybrid's share of exact exchange
  3.220    0.000   -0.024
  0.000    3.464    0.002
 -0.024    0.002    2.837
3 / trace = 3 / 9.521 = 0.315
Our DFT code warned that the k-mesh looks too coarse for this response.

On the structure relaxed in r2SCAN+EpsX+D4, polymorph S11 (84 atoms, Cm, 13.834 Å³ an atom). The gaps are between the points of a coarse k-mesh, and so are upper limits
method and order                E (eV)         gap (eV)  net moment (μB)  moments (μB)
r2SCAN+EpsX+D4, lowest order    -154718.89193  3.928     0.0              Co +2.51,-2.51,-2.51,+2.51
r2SCAN+EpsX+D4, parallel spins  -154718.84457  3.917     12.0             Co +2.52,+2.52,+2.52,+2.52
HSE06+D4, lowest order          -154469.45337  2.251     0.0              Co +2.44,-2.44,-2.44,+2.44

The lowest order's own cell after that relaxation, and its moments over 0.3 μB, polymorph S11
a =  -0.0004   6.3528  -0.0017  (Å; length 6.353)
b =  -9.2876  -0.0005   0.0340  (Å; length 9.288)
c =   3.9796  -3.1630  19.6808  (Å; length 20.327)
element  fractional position   moment (μB)
Co       0.4010 0.7259 0.6191  +2.52
Co       0.9366 0.7259 0.6191  -2.52
Co       0.4010 0.2259 0.6191  -2.52
Co       0.9366 0.2259 0.6191  +2.52

Starting structure, polymorph S15, as r²SCAN+rVV10 relaxed it
atoms  volume (Å³ an atom)
42     14.189

Our DFT code, linear response in r²SCAN+U, polymorph S15, in a first state, with U in = Co 4.0 eV, cell repeated 2×1×1
Crystal: 84 atoms, lattice volume = 1191.918 Å³
Co (atom 32 and its equivalents): n₀ = 7.2372, χ₀ = -0.0839 eV⁻¹, χ = -0.0606 eV⁻¹, U = 4.578 eV
Co (atom 33 and its equivalents): n₀ = 7.2372, χ₀ = -0.0840 eV⁻¹, χ = -0.0607 eV⁻¹, U = 4.578 eV

Our DFT code, linear response in r²SCAN+U, polymorph S15, in the lowest state of the search below, with U in = Co 4.58 eV, cell repeated 2×1×1
Crystal: 84 atoms, lattice volume = 1191.918 Å³
Co (atom 32 and its equivalents): n₀ = 7.2240, χ₀ = -0.0766 eV⁻¹, χ = -0.0568 eV⁻¹, U = 4.541 eV
Co (atom 33 and its equivalents): n₀ = 7.2240, χ₀ = -0.0766 eV⁻¹, χ = -0.0568 eV⁻¹, U = 4.541 eV

U by element, polymorph S15. The U used comes from the state before the last search, as the mean over that element's sites, and the last column is how far it moves when recalculated in that search's lowest state
element  U used (eV)  from             change (eV)
Co       4.58         linear response  -0.04

Occupation-matrix control in r²SCAN+U, polymorph S15, Co with 7 electrons: 12 of 12 starts converged (the shell has 10 high-spin fillings), and the lowest 10 are listed
start                            above lowest (eV an ion)  gap (eV)  moments (μB)
↑ z2 xz yz x2-y2 xy, ↓ yz xy     0.0000                    1.46      Co +2.47,+2.47
↑ z2 xz yz x2-y2 xy, ↓ xz xy     0.0000                    1.46      Co +2.47,+2.47
↑ z2 xz yz x2-y2 xy, ↓ xz yz     0.0000                    1.46      Co +2.47,+2.47
↑ z2 xz x2-y2 xy, ↓ z2 x2-y2 xy  0.0000                    1.46      Co +2.47,+2.47
↑ z2 xz yz x2-y2 xy, ↓ z2 x2-y2  0.0001                    1.46      Co +2.47,+2.47
↑ z2 xz yz x2-y2 xy, ↓ x2-y2 xy  0.0001                    1.46      Co +2.47,+2.47
↑ z2 xz yz x2-y2 xy, ↓ z2 xy     0.3069                    1.47      Co +2.48,+2.48
↑ z2 xz yz x2-y2 xy, ↓ z2 yz     0.3945                    1.51      Co +2.49,+2.49
↑ z2 xz yz x2-y2 xy, ↓ yz x2-y2  0.3947                    1.50      Co +2.49,+2.48
↑ z2 yz x2-y2 xy, ↓ z2 x2-y2 xy  0.5078                    1.56      Co +0.95,+2.46

Our DFT code, U-ramping in r²SCAN+U, polymorph S15 (some columns)
ramp step   1: up U = 0.0000 eV  F+E_penalty+E_count = -77374.98549474 eV  (n_scf = 47, accepted)
ramp step   2: up U = 0.2500 eV  F+E_penalty+E_count = -77374.86966518 eV  (n_scf = 16, accepted)
ramp step   3: up U = 0.5000 eV  F+E_penalty+E_count = -77374.75743384 eV  (n_scf = 17, accepted)
ramp step   4: up U = 1.0000 eV  F+E_penalty+E_count = -77374.54275901 eV  (n_scf = 20, accepted)
ramp step   5: up U = 1.5000 eV  F+E_penalty+E_count = -77374.33984617 eV  (n_scf = 20, accepted)
ramp step   6: up U = 2.2500 eV  F+E_penalty+E_count = -77374.05503800 eV  (n_scf = 22, accepted)
ramp step   7: up U = 3.0000 eV  F+E_penalty+E_count = -77373.79122133 eV  (n_scf = 22, accepted)
ramp step   8: up U = 3.7500 eV  F+E_penalty+E_count = -77373.54627806 eV  (n_scf = 23, accepted)
ramp step   9: up U = 4.5000 eV  F+E_penalty+E_count = -77373.31851883 eV  (n_scf = 25, accepted)
ramp step  10: up U = 4.5800 eV  F+E_penalty+E_count = -77373.29517750 eV  (n_scf = 16, accepted)

The routes to the ground state at that U, polymorph S15. Each is named for its start, which the run is free to leave. The fillings tried have the nominal charge's count of electrons, or one within an electron of it. Where none of them beat the state that the search began with, an element's lowest filling is that state's
route                          E (eV)        gap (eV)  moments (μB)
lowest of all                  -77373.32625  1.578     Co +2.46,-2.46
each element's lowest filling  -77373.29514  1.455     Co +2.47,+2.47
Our code's search              -77373.32625  1.578     Co +2.46,-2.46
U-ramping                      -77373.29518  1.458     Co +2.47,+2.47

The state that goes on, after relaxation of the cell and atoms in r²SCAN+U+D4, polymorph S15
state      atoms  volume (Å³ an atom)  space group  E (eV)        gap (eV)  moments (μB)
filling 1  42     14.392               P1           -77376.91913  1.559     Co +2.51,+2.51

The primitive cell to which the supercells and wavevectors below refer, and its spins, polymorph S15
a =   4.6908  -0.0002  -0.0137  (Å; length 4.691)
b =  -0.0008   6.4210  -0.0048  (Å; length 6.421)
c =  -1.3556  -3.0930  20.0749  (Å; length 20.357)
element  fractional position   moment (μB)
Co       0.7404 0.2150 0.6245  +2.51
Co       0.7407 0.6826 0.6246  +2.51

Collinear spin orders in r²SCAN+U, polymorph S15: the lowest 11 of 11, each against parallel spins in its own supercell (rows of the matrix on the primitive cell)
supercell    spins  above parallel (meV a primitive cell)  gap (eV)
101/010/002  uddu   -23.425                                1.64
100/010/001  ud     -22.657                                1.60
101/011/002  uddu   -15.557                                1.59
100/011/002  uddu   -14.778                                1.59
101/011/002  uuud   -11.761                                1.49
101/010/002  uuud   -11.735                                1.56
100/011/002  uuud   -11.376                                1.49
100/010/002  uuud   -11.337                                1.54
101/011/002  uudd   -8.919                                 1.50
100/011/002  uudd   -8.142                                 1.49
101/010/002  uudd   -0.913                                 1.59

The order that is called the lowest from here on, polymorph S15
uddu in 101/010/002

Heisenberg fit, E = −Σ J s·s′ over pairs of unit spins within 13.5 Å, polymorph S15: 11 orders, rms energy 14.152 meV, rms miss of an order that is left out 0.054 meV
pair   distance (Å)  pairs a cell  J (meV)         error (meV)
Co–Co  3.00–3.00     1             -7.303          0.051
Co–Co  3.42–3.42     1             -3.985          0.051
Co–Co  4.69–4.69     2             -0.202          0.004
Co–Co  5.57–5.57     2             -0.009          0.017
Co–Co  5.80–5.81     2             -0.009          0.017
Co–Co  6.42–6.42     2             -0.024          0.034
Co–Co  7.95–7.95     4             -0.004          0.002
Co–Co  9.38–9.38     2             not determined
Co–Co  9.42–9.42     1             not determined
Co–Co  9.84–9.85     3             not determined
Co–Co  9.98–9.99     2             not determined
Co–Co  10.53–10.53   2             not determined
Co–Co  10.90–10.90   2             not determined
Co–Co  11.37–11.37   4             not determined
Co–Co  12.84–12.84   2             not determined
Co–Co  13.30–13.30   2             not determined

Our DFT code, HSE06, polymorph S15, the lowest order, run in supercell 101/010/002
Crystal: 84 atoms, lattice volume = 1208.923 Å³
Magnetization: 0.0000 μB (334.0000 up, 334.0000 down)
Absolute magnetization: 11.7389 μB (∫|ρ↑−ρ↓|, with the PAW one-centre terms)
E sigma→0 (E₀):  -154453.578073 eV

Our DFT code, HSE06, polymorph S15, a rival (ud in 100/010/001), run in supercell 101/010/002
Crystal: 84 atoms, lattice volume = 1208.923 Å³
Magnetization: 0.0000 μB (334.0000 up, 334.0000 down)
Absolute magnetization: 11.6669 μB (∫|ρ↑−ρ↓|, with the PAW one-centre terms)
E sigma→0 (E₀):  -154453.575242 eV

That rival above the lowest order, polymorph S15. It is the closest among the orders that fit one supercell with the lowest, kept their moments before the hybrid and differ from it in the fitted pairs' alignments. The hybrid's difference is rounded to a hundredth of a meV
functional  meV a primitive cell
r²SCAN+U    0.769
HSE06       1.420

Classical Monte Carlo on the fitted couplings, without anisotropy, polymorph S15. Those that aren't determined keep the damped fit's own values. The order parameter m is the root of the spins' share in their strongest wavevector, and the other columns are the largest cell's. χ is from the net moment's mean square with nothing subtracted, so in a cell with a net moment it grows with the cell
T (K)  m, 320 spins  m, 1536 spins  m, 4224 spins  C (k_B a spin)  χ (μB/T a spin)  net moment / saturation  wavevector
0.912  0.767         0.834          0.625          0.89            0.00992          0.001                    0.5 0 0.167
1.21   0.835         0.670          0.620          0.88            0.00937          0.001                    0.5 0 0.167
1.61   0.826         0.641          0.609          0.90            0.0108           0.002                    0.5 0 0.167
2      0.822         0.815          0.631          0.91            0.0112           0.002                    0.5 0 0.167
2.64   0.712         0.616          0.561          1.16            0.0103           0.002                    0.5 0 0.167
3.5    0.702         0.581          0.591          1.00            0.0104           0.002                    0.5 0 0.167
4.64   0.643         0.523          0.448          0.96            0.0105           0.003                    0.5 0 0.167
5.74   0.644         0.432          0.421          1.06            0.0116           0.003                    0.5 0 0.167
7.62   0.581         0.389          0.308          1.16            0.0106           0.003                    0.5 0 0.167
10     0.433         0.289          0.224          1.17            0.0116           0.004                    0.5 0 0.333
12.5   0.374         0.219          0.151          1.17            0.0112           0.005                    0.5 0 0.333
16.6   0.296         0.163          0.107          0.98            0.0132           0.006                    0.455 0 0.667

Peaks in that Monte Carlo, polymorph S15
spins  peak of m's variance (K)  maximum of smoothed C (K)  its height (k_B a spin)
320    6.93                      8.78                       1.24
1536   7.04                      7.62                       1.29
4224   2.65                      9.42                       1.23
peak of m's variance for 8 sets of couplings drawn from the fit's errors, each cooled through half as many temperatures, 320 spins (K): 7.01, 2.66, 4.65, 6.78, 2.24, 6.93, 4.6, 7.96
their standard deviation (K): 2.14
m at the lowest temperature (0.912 K), from the smallest cell to the largest: 0.767, 0.834, 0.625
the largest cell's strongest wavevector at the 17 temperatures below the peak: 0.5 0 0.167 at 12; 0.5 0 0.333 at 4; 0.5 0 0.5 at 1
its highest m there: 0.689, too low to establish an order with one wavevector
m stays large well above the peak of its variance, so that peak may lie below the temperature at which the order is lost

The lowest order after its own relaxation in r²SCAN+U+D4, polymorph S15. A supercell has its own k-mesh, so this energy doesn't compare with the primitive cell's
state         atoms  volume (Å³ an atom)  space group  E (eV)         gap (eV)  moments (μB)
lowest order  84     14.39                P1           -154753.89309  1.623     Co +2.50,-2.50,-2.50,+2.50

